# The removal of an element for S1: Mg3TeI10

Its self-consistent runs, the preliminary ones and those for corrections included. Energies and band edges depend on the cutoff and k-points, and different programs and functionals share no zero
| Program | Functional | Cutoff (eV) | Cell | Å³/atom | k-points | Energy (eV) | Pressure (GPa) | Largest force (eV/Å) |
| --- | --- | --- | --- | --- | --- | --- | --- | --- |
| VASP | r2scan+rvv10 (spin) | 500 | Te2I20 | 44.316 | 6 | −537.59003 |  | 0.2055 |
| VASP | r2scan+rvv10 | 600 | Te2I20 | 41.685 | 13 | −537.84912 | 0.001 | 0.0040 |
| VASP | r2scan+rvv10 (spin) | 500 | Te2I20 | 47.285 | 6 | −529.56385 |  | 0.6244 |
| VASP | r2scan+rvv10 (spin) | 600 | Te2I20 | 40.033 | 7 | −537.55791 | 0.519 | 0.1963 |
| VASP | r2scan+rvv10 (spin) | 600 | Te2I20 | 41.308 | 7 | −537.72383 | −0.008 | 0.0145 |
| VASP | r2scan+rvv10 (spin) | 600 | Te2I20 | 41.328 | 7 | −537.72381 | −0.008 | 0.0165 |
| VASP | r2scan+rvv10 | 600 | Te2I20 | 41.296 | 13 | −537.72488 | 0.002 | 0.0052 |
| VASP | r2scan+rvv10 | 600 | Te2I20 | 41.696 | 13 | −537.84908 | −0.002 | 0.0041 |
| VASP | r2scan+rvv10 | 600 | Te2I20 | 41.286 | 37 | −537.73202 | 0.007 | 0.0058 |
| VASP | r2scan+rvv10 (spin) | 500 | Te8I32 | 47.309 | 3 | −985.31590 |  | 0.1400 |
| VASP | r2scan+rvv10 | 600 | Te8I32 | 42.501 | 3 | −985.93488 | −0.002 | 0.0176 |
| VASP | r2scan+rvv10 | 600 | Te8I32 | 42.501 | 8 | −985.99926 | −0.026 | 0.0390 |
| VASP | r2scan+rvv10 (spin) | 500 | Te2I20 | 65.423 | 4 | −536.25886 |  | 0.1686 |
| VASP | r2scan+rvv10 | 600 | Te2I20 | 49.145 | 3 | −537.11190 | 0.115 | 0.1778 |
| VASP | r2scan+rvv10 | 600 | Te2I20 | 47.700 | 3 | −537.39801 | −0.003 | 0.0389 |
| VASP | r2scan+rvv10 | 600 | Te2I20 | 47.474 | 3 | −537.43260 | 0.000 | 0.0093 |
| VASP | r2scan+rvv10 (spin) | 500 | Te2I20 | 41.286 | 6 | −537.68236 |  | 0.0190 |
| VASP | r2scan+rvv10 | 600 | Te2I20 | 41.315 | 7 | −537.72428 | −0.005 | 0.0054 |
| VASP | r2scan+rvv10 | 600 | Te2I20 | 41.286 | 31 | −537.73600 | 0.002 | 0.0063 |
